# Thermal expansion and heat capacity: Ga2Ir3Pb3O12, polymorph S77

The nominal charges in Ga2Ir3Pb3O12 are Ga +3, Ir +4, Pb +2 and O -2.

Thermal expansion and heat capacity of polymorph S77, from harmonic phonons in the learned potential
| At 300 K | Value | Error bar | The bar covers |
| --- | --- | --- | --- |
| Volume expansion, first order (10⁻⁶/K) | 22.5 | ±0.9 | the potential against DFT |
| Grüneisen parameter, αBV/Cv | 0.89 | ±0.03 | the potential against DFT |
| Cp (J/(K mol of atoms)) | 19.42 | ±0.01 | the expansion's bar |
| Vibrational entropy (J/(K mol of atoms)) | 22.41 | ±0.12 | the potential against DFT |
| Static bulk modulus (GPa) | 100.6 | ±1.0 | the potential against DFT |
| Cp (J/(g K)) | 0.254 | ±0.001 | the expansion's bar |
| Debye temperature of the hot limit, from the mean square frequency (K) | 740 | not calculated | nothing |

Linear expansion of S77 at 300 K, to first order (10⁻⁶/K)
| Run | Along a | Along b | Along c | Least principal value | Middle | Greatest |
| --- | --- | --- | --- | --- | --- | --- |
| Main | 2.6 | 6.6 | 9.0 | −1.5 | 3.9 | 20.1 |

Against temperature
| T (K) | Volume expansion, first order (10⁻⁶/K) | Volume expansion, quasi-harmonic over volume (10⁻⁶/K) | Cp, first order (J/(g K)) | Bulk modulus, quasi-harmonic over volume (GPa) |
| --- | --- | --- | --- | --- |
| 100 | 13.1 | none | 0.114 | none |
| 200 | 19.0 | none | 0.203 | none |
| 300 | 22.5 | none | 0.254 | none |
| 400 | 24.4 | none | 0.281 | none |
| 600 | 26.1 | none | 0.307 | none |
| 900 | 27.0 | none | 0.322 | none |

Sources of the error bar on the first-order volume expansion of S77, added in quadrature
| Source | Arithmetic | Change (10⁻⁶/K) |
| --- | --- | --- |
| the potential against DFT | 22.50 × (1.01²/0.98 − 1) | 0.92 |

Limits and warnings
No bar covers anharmonicity beyond the quasi-harmonic level or the functional's error. The test against DFT enters only as overall ratios of the forces in a fixed cell, and strains nothing, so the potential's error can be far over these bars, most of all in the bulk modulus.
A repeat of S77 in a supercell of 1400 atoms had 0.36% of its interpolated modes imaginary beyond 0.3i THz, so it gives no value, and the results are sensitive to those settings.
For S77 the route over volume gave too little to compare with, so the expansion's bar lacks the two theories' difference, which may be its largest part.
With the force constants interpolated between the supercell's own wave vectors, S77 has imaginary modes down to 0.97i THz, which are left out of any sum that meets them. At q = (1/2, 1/2, 0) in the conventional cell's reciprocal axes, interpolation gives 0.97i THz, and a supercell that holds that wave vector gives 0.96i THz. So the structure may distort when cold, and values that hang on the lowest modes are unsure.
The potential has no spins, so magnetic order, its heat capacity and its coupling to the lattice are left out.
For Pb in S77 58% of the rms force isn't harmonic at 600 K, so that element's motion is rough from there.
No separate long-range electric term is added to the phonons, so the splitting of longitudinal from transverse optical modes is missing at Γ and rough near it.
Values above room temperature assume that the phase survives. The electrons' heat capacity is left out.

Wall time and hardware
The relaxation and the phonons at rest, under strain and at each volume, with their tests, in the learned potential, for S77 (40 atoms in the cell): 328 s on one H100 and 20 CPU cores, both shared with up to five other calculations.
